# Thermal conductivity of the lattice: CaSm5Po4P3, polymorph S31

The DFT runs are in VASP (r²SCAN+rVV10).

The nominal charges in CaSm5Po4P3 are Ca +2, Sm +3, Po -2 and P -3.

Thermal conductivity of the lattice of polymorph S31, from three-phonon and isotope scattering in PET-MAD (phono3py, relaxation times, with the terms between branches)
| T (K) | Mean over directions (W/(m K)) | Share from coherence between branches |
| --- | --- | --- |
| 100 | 0.375 | 36% |
| 200 | 0.299 | 55% |
| 300 | 0.266 | 65% |
| 600 | 0.226 | 79% |
| 900 | 0.209 | 85% |

At 300 K, in W/(m K)
| Mean | Error bar | Along a | Along b | Along c | Mean with 30 nm grains |
| --- | --- | --- | --- | --- | --- |
| 0.3 | ±0.3 | 0.284 | 0.285 | 0.207 | 0.258 |

Sources of the error bar of S31, added in quadrature
| Source | Arithmetic | Change (W/(m K)) |
| --- | --- | --- |
| Mesh, carried on to an endless one | (0.266 − 0.256)/(∛(126/25) − 1) | 0.014 |
| Range of the constants | 0.258 − 0.256 | 0.002 |
| The potential against DFT, in the particle part | 0.092 × (0.77²/0.56^3.5 − 1) | 0.323 |
| The potential against DFT, in the coherence | 0.173 × (1/√0.56 − 1) | 0.058 |

Diffusivity κ/C and effusivity √(κC) of S31, from the mean conductivity and the harmonic heat capacity
| T (K) | κ (W/(m K)) | C (MJ/(m³ K)) | Diffusivity (mm²/s) | Effusivity (W √s/(m² K)) |
| --- | --- | --- | --- | --- |
| 100 | 0.375 | 1.11 | 0.338 | 640 |
| 300 | 0.266 | 1.40 | 0.190 | 610 |
| 600 | 0.226 | 1.44 | 0.158 | 570 |

The modes of S31 at 300 K, with medians weighted by the heat carried as particles
| Median frequency (THz) | Speed (km/s) | Lifetime (ps) | Mean free path (nm) |
| --- | --- | --- | --- |
| 1.4 | 1.03 | 1.3 | 1.3 |

Anharmonicity of S31
| T (K) | Width ÷ frequency, capped at 100%, mean by heat capacity | Heat capacity in overdamped modes | Anharmonic share of the rms force |
| --- | --- | --- | --- |
| 100 | 2.4% | 0.0% | 23% |
| 300 | 6.9% | 0.0% | 35% |
| 600 | 13.6% | 0.1% | 43% |

The potential's forces over r²SCAN+rVV10's, in a shaken cell of S31
| Part | Ratio | Rms miss |
| --- | --- | --- |
| Harmonic | 0.56 | 50% |
| Anharmonic | 0.77 | 65% |

Limits and warnings
The bar is the mean's alone, and covers the mesh and the range of the third-order constants, and the potential's difference from DFT. It doesn't cover the harmonic supercell's size, four-phonon scattering, the shift of frequencies with temperature or defects, which may matter more.
The cell of S31 nearly repeats one of 26 atoms. In such a cell this method tends to give too low a conductivity and too high a share from coherence, which the bar doesn't cover.
This is the lattice's part alone. If it is a metal, as in the DFT that relaxed it, the electrons carry heat too and scatter the phonons, and both are left out.
For these phonons DFT's structure of S31 was relaxed afresh in PET-MAD, which changed it by −8.2% in volume and up to 0.53 Å in an atom's place. The phonons are those of the result, which can differ from the search's structure too.
In S31 43% of the rms force at 600 K isn't harmonic, so its values at that temperature and above are rough.
No separate long-range electric term is added to the phonons, so the splitting of longitudinal from transverse optical modes is missing at Γ and rough near it.
The values are for a perfect crystal, and assume that the phase survives at each temperature.

Potential
The potential here is PET-MAD (pet-mad-s v1.6.0), an open one that learned r²SCAN and covers these elements. It has no spin–orbit coupling, and no bar covers that. Po is given a mass of 208.98, and the heat and damage of radioactive decay are left out.

Wall time and hardware
The test of anharmonicity, the third-order constants and phono3py's three runs, in PET-MAD, for S31 (52 atoms in the cell): 14,728 s on 60 CPU cores, of which the potential used 20.
Three self-consistent points with forces in r²SCAN+rVV10 (VASP, without symmetry), for S31 (52 atoms in the cell): 104 min on 60 CPU cores.


